# A search for non-collinear orders for S3: Mn3Sn2SO9

Its self-consistent runs, the preliminary ones and those for corrections included. Energies and band edges depend on the cutoff and k-points, and different programs and functionals share no zero. A gap that is reported also takes in k-points off these meshes
| Program | Functional | Cutoff (eV) | Cell | Å³/atom | k-points | Energy (eV) | Band edges on its mesh (eV) | Pressure (GPa) | Largest force (eV/Å) |
| --- | --- | --- | --- | --- | --- | --- | --- | --- | --- |
| Our DFT code | r2scan+rvv10 (spin) | 420 | Mn6Sn4S2O18 | 13.554 | 21 | −59610.12783 | 7.9582 9.8028 | −0.436 | 0.1008 |
| Our DFT code | r2scan+rvv10 (spin) | 420 | Mn3Sn2S1O9 | 13.554 | 38 | −29804.99753 | 8.0406 9.6577 | −0.173 | 0.0814 |
| Our DFT code | r2scan+rvv10 (spin) | 420 | Mn3Sn2S1O9 | 13.554 | 38 | −29805.01867 | 7.9619 9.8003 | −0.235 | 0.0846 |
| Our DFT code | r2scan+rvv10 (spin) | 420 | Mn3Sn2S1O9 | 13.554 | 38 | −29805.05488 | 7.9801 9.7455 | −0.402 | 0.1317 |
| Our DFT code | r2scan+rvv10 (spin) | 420 | Mn3Sn2S1O9 | 13.554 | 38 | −29805.06238 | 7.9576 9.7020 | −0.422 | 0.1074 |
| Our DFT code | r2scan+rvv10 (spin) | 420 | Mn6Sn4S2O18 | 13.554 | 23 | −59610.08621 | 7.8797 9.8248 | −0.336 | 0.0918 |
| Our DFT code | r2scan+rvv10 (spin) | 420 | Mn6Sn4S2O18 | 13.554 | 23 | −59610.05307 | 7.9879 9.8203 | −0.272 | 0.0979 |
| Our DFT code | r2scan+rvv10 (spin) | 420 | Mn6Sn4S2O18 | 13.554 | 23 | −59610.03662 | 7.9527 9.8190 | −0.245 | 0.0932 |
| Our DFT code | r2scan+rvv10 (spin) | 420 | Mn6Sn4S2O18 | 13.554 | 23 | −59610.06817 | 7.9614 9.8159 | −0.304 | 0.0929 |
| Our DFT code | r2scan+rvv10 (spin) | 420 | Mn6Sn4S2O18 | 13.554 | 23 | −59610.11876 | 7.8717 9.8256 | −0.399 | 0.1163 |
| Our DFT code | r2scan+rvv10 (spin) | 420 | Mn6Sn4S2O18 | 13.554 | 23 | −59610.11188 | 7.8898 9.8316 | −0.403 | 0.1149 |
| Our DFT code | r2scan+rvv10 (non-collinear) | 420 | Mn6Sn4S2O18 | 13.554 | 23 | −59610.12079 | 7.8982 9.7923 |  |  |
| Our DFT code | r2scan+rvv10 (spin) | 420 | Mn6Sn4S2O18 | 13.554 | 23 | −59610.09131 | 7.9510 9.8268 | −0.363 | 0.0901 |
| Our DFT code | r2scan+rvv10 (spin) | 420 | Mn6Sn4S2O18 | 13.554 | 23 | −59610.12202 | 7.9288 9.8018 | −0.413 | 0.1380 |
| Our DFT code | r2scan+rvv10 (spin) | 420 | Mn6Sn4S2O18 | 13.554 | 23 | −59610.07273 | 7.9186 9.8210 | −0.336 | 0.0879 |
